# A pull to the peak of the stress for F1-1: Cd5Bi6PbO18F6

Its self-consistent runs, the preliminary ones and those for corrections included. Energies and band edges depend on the cutoff and k-points, and different programs and functionals share no zero. A gap that is reported also takes in k-points off these meshes
| Program | Functional | Cutoff (eV) | Cell | Å³/atom | k-points | Energy (eV) | Band edges on its mesh (eV) | Pressure (GPa) | Largest force (eV/Å) |
| --- | --- | --- | --- | --- | --- | --- | --- | --- | --- |
| Our DFT code | r2scan+rvv10 (spin) | 500 | Pb1Bi6Cd5O18F6 | 15.185 | 13 | −142766.88771 | 7.0669 8.8322 | −0.394 | 0.1718 |
| Our DFT code | r2scan+rvv10 (spin) | 500 | Pb1Bi6Cd5O18F6 | 15.120 | 13 | −142766.90016 | 7.1314 8.9751 | 0.001 | 0.0009 |
| Our DFT code | r2scan+rvv10 (spin) | 500 | Pb1Bi6Cd5O18F6 | 15.120 | 43 | −142766.90003 | 7.1436 8.9721 | 0.001 | 0.0010 |
| Our DFT code | r2scan+rvv10 (spin) | 500 | Pb1Bi6Cd5O18F6 | 15.186 | 16 | −142766.88882 | 7.0687 8.9172 | −0.140 | 0.0018 |
| Our DFT code | r2scan+rvv10 (spin) | 500 | Pb1Bi6Cd5O18F6 | 15.338 | 16 | −142766.87432 | 6.9193 8.8033 | −0.733 | 0.0014 |
| Our DFT code | r2scan+rvv10 (spin) | 500 | Pb1Bi6Cd5O18F6 | 15.338 | 16 | −142766.87486 | 6.9158 8.7872 | −0.686 | 0.0007 |
| Our DFT code | r2scan+rvv10 (spin) | 500 | Pb1Bi6Cd5O18F6 | 15.185 | 16 | −142766.87995 | 7.0762 8.9275 | −0.132 | 0.0019 |
| Our DFT code | r2scan+rvv10 (spin) | 500 | Pb1Bi6Cd5O18F6 | 15.185 | 16 | −142766.88044 | 7.0681 8.9151 | −0.261 | 0.0009 |
| Our DFT code | r2scan+rvv10 (spin) | 500 | Pb1Bi6Cd5O18F6 | 15.185 | 16 | −142766.88082 | 7.0687 8.9105 | −0.182 | 0.0018 |
| Our DFT code | r2scan+rvv10 (spin) | 500 | Pb1Bi6Cd5O18F6 | 15.210 | 16 | −142766.88936 | 7.0450 8.8992 | −0.210 | 0.0013 |
| Our DFT code | r2scan+rvv10 (spin) | 500 | Pb1Bi6Cd5O18F6 | 15.209 | 16 | −142766.88935 | 7.0459 8.8999 | −0.205 | 0.0015 |
| Our DFT code | r2scan+rvv10 (spin) | 500 | Pb1Bi6Cd5O18F6 | 15.471 | 16 | −142766.74735 | 6.7850 8.6741 | −0.584 | 0.0027 |
| Our DFT code | r2scan+rvv10 (spin) | 500 | Pb1Bi6Cd5O18F6 | 15.501 | 16 | −142766.74804 | 6.7564 8.6491 | −0.687 | 0.0020 |
| Our DFT code | r2scan+rvv10 (spin) | 500 | Pb1Bi6Cd5O18F6 | 15.877 | 16 | −142766.37913 | 6.4333 8.3297 | −0.883 | 0.0015 |
| Our DFT code | r2scan+rvv10 (spin) | 500 | Pb1Bi6Cd5O18F6 | 15.945 | 16 | −142766.38210 | 6.3746 8.2752 | −1.076 | 0.0022 |
| Our DFT code | r2scan+rvv10 (spin) | 500 | Pb1Bi6Cd5O18F6 | 16.376 | 16 | −142765.90356 | 6.0484 7.9404 | −1.192 | 0.0029 |
| Our DFT code | r2scan+rvv10 (spin) | 500 | Pb1Bi6Cd5O18F6 | 16.436 | 16 | −142765.90960 | 6.0020 7.9023 | −1.299 | 0.0049 |
| Our DFT code | r2scan+rvv10 (spin) | 500 | Pb1Bi6Cd5O18F6 | 16.443 | 16 | −142765.91397 | 5.9973 7.8965 | −1.283 | 0.0085 |
| Our DFT code | r2scan+rvv10 (spin) | 500 | Pb1Bi6Cd5O18F6 | 16.444 | 16 | −142765.91496 | 6.0019 7.9042 | −1.244 | 0.0080 |
| Our DFT code | r2scan+rvv10 (spin) | 500 | Pb1Bi6Cd5O18F6 | 16.436 | 16 | −142765.91530 | 6.0045 7.9057 | −1.252 | 0.0114 |
| Our DFT code | r2scan+rvv10 (spin) | 500 | Pb1Bi6Cd5O18F6 | 16.914 | 16 | −142765.41780 | 5.6933 7.5535 | −1.353 | 0.0099 |
| Our DFT code | r2scan+rvv10 (spin) | 500 | Pb1Bi6Cd5O18F6 | 16.919 | 16 | −142765.42386 | 5.6967 7.5586 | −1.273 | 0.0097 |
| Our DFT code | r2scan+rvv10 (spin) | 500 | Pb1Bi6Cd5O18F6 | 16.928 | 16 | −142765.42475 | 5.6896 7.5522 | −1.261 | 0.0100 |
| Our DFT code | r2scan+rvv10 (spin) | 500 | Pb1Bi6Cd5O18F6 | 17.401 | 16 | −142764.94143 | 5.4710 7.2522 | −1.142 | 0.0084 |
| Our DFT code | r2scan+rvv10 (spin) | 500 | Pb1Bi6Cd5O18F6 | 17.435 | 16 | −142764.94259 | 5.4400 7.2286 | −1.236 | 0.0084 |
| Our DFT code | r2scan+rvv10 (spin) | 500 | Pb1Bi6Cd5O18F6 | 17.927 | 16 | −142764.51113 | 5.1642 6.8649 | −1.068 | 0.0098 |
| Our DFT code | r2scan+rvv10 (spin) | 500 | Pb1Bi6Cd5O18F6 | 17.955 | 16 | −142764.52994 | 5.1507 6.8736 | −1.091 | 0.0086 |
| Our DFT code | r2scan+rvv10 (spin) | 500 | Pb1Bi6Cd5O18F6 | 17.937 | 16 | −142764.54188 | 5.1749 6.9026 | −1.029 | 0.0076 |
| Our DFT code | r2scan+rvv10 (spin) | 500 | Pb1Bi6Cd5O18F6 | 17.918 | 16 | −142764.54479 | 5.1955 6.9190 | −0.988 | 0.0048 |
| Our DFT code | r2scan+rvv10 (spin) | 500 | Pb1Bi6Cd5O18F6 | 17.910 | 16 | −142764.54511 | 5.2054 6.9232 | −0.976 | 0.0077 |
| Our DFT code | r2scan+rvv10 (spin) | 500 | Pb1Bi6Cd5O18F6 | 16.684 | 16 | −142765.67098 | 5.8370 7.7237 | −1.274 | 0.0103 |
